# The linear electro-optic effect: K12Mg4Zn3Sn5F36, polymorph S57

The nominal charges in K12Mg4Zn3Sn5F36 are K +1, Mg +2, Zn +2, Sn +2 and F -1.

The modes are from r²SCAN+rVV10, and the response to a field from r²SCAN, in our DFT code.

A field changes the inverse of ε∞ by r times the field, which is the linear electro-optic effect. In a field too fast for the crystal to change its shape, r has two parts. The electrons' is −4d/n⁴ along a principal axis, from the second-harmonic tensor d that was calculated with the piezoelectricity. In pm/V, with the light's pairs xx, yy, zz, yz, xz and xy as rows and the field along x, y and z as columns, it is:

```
 0.044   0.027   0.017
-0.115   0.015   0.122
 0.028   0.109  -0.050
-0.050   0.115   0.114
 0.017  -0.047   0.026
 0.027  -0.113  -0.050
```

The ions' part comes from modes that both carry a dipole p and have a Raman tensor R. A field E moves the mode by p·E/ω², which changes ε∞ by 4πR/V times that. The dipoles and tensors are those calculated for the infrared and Raman spectra. Each mode gives the following to r₃₃, the largest entry of the whole, and to its own largest entry, in pm/V:

| cm⁻¹ | Symmetry | Size of p (e/√amu) | Size of R (Å²/√amu) | To r₃₃ | Its largest |
| --- | --- | --- | --- | --- | --- |
| 39.4 | A | 0.0613 | 0.205 | 0.0072 | 0.2732 |
| 49.3 | A | 0.0688 | 0.185 | 0.1897 | 0.1897 |
| 54.5 | A | 0.1172 | 0.145 | -0.1649 | 0.1649 |
| 58.6 | A | 0.1008 | 0.243 | 0.0114 | 0.2517 |
| 62.1 | A | 0.0960 | 0.326 | -0.0928 | 0.3045 |
| 64.1 | A | 0.1065 | 0.275 | 0.1062 | 0.1531 |
| 68.1 | A | 0.1062 | 0.450 | 0.0080 | 0.2641 |
| 69.3 | A | 0.1877 | 0.396 | -0.2698 | 0.3544 |
| 69.7 | A | 0.1627 | 0.467 | 0.4354 | 0.5367 |
| 73.0 | A | 0.0353 | 0.526 | 0.0490 | 0.0867 |
| 76.8 | A | 0.0697 | 0.114 | -0.0193 | 0.0384 |
| 79.1 | A | 0.0714 | 0.172 | 0.0520 | 0.0520 |
| 81.7 | A | 0.0527 | 0.099 | 0.0221 | 0.0277 |
| 84.1 | A | 0.1173 | 0.158 | 0.0152 | 0.0666 |
| 86.9 | A | 0.0374 | 0.275 | -0.0290 | 0.0365 |
| 89.1 | A | 0.1193 | 0.233 | -0.0300 | 0.0958 |
| 89.8 | A | 0.2005 | 0.140 | -0.1223 | 0.1223 |
| 90.5 | A | 0.0437 | 0.072 | -0.0020 | 0.0088 |
| 93.0 | A | 0.2277 | 0.226 | -0.1496 | 0.1496 |
| 95.7 | A | 0.0588 | 0.177 | 0.0123 | 0.0268 |
| 96.5 | A | 0.2837 | 0.219 | 0.2414 | 0.2414 |
| 99.0 | A | 0.0716 | 0.183 | -0.0088 | 0.0382 |
| 100.6 | A | 0.1509 | 0.118 | -0.0467 | 0.0467 |
| 101.5 | A | 0.1031 | 0.136 | 0.0009 | 0.0473 |
| 102.9 | A | 0.0706 | 0.380 | -0.0200 | 0.0987 |
| 105.4 | A | 0.1101 | 0.271 | -0.0082 | 0.0693 |
| 107.1 | A | 0.0532 | 0.168 | -0.0060 | 0.0230 |
| 108.3 | A | 0.0834 | 0.367 | 0.0083 | 0.0951 |
| 109.2 | A | 0.0408 | 0.069 | -0.0030 | 0.0072 |
| 111.6 | A | 0.0854 | 0.330 | 0.0878 | 0.0878 |
| 112.9 | A | 0.0249 | 0.203 | 0.0126 | 0.0126 |
| 113.6 | A | 0.1658 | 0.105 | 0.0181 | 0.0649 |
| 114.0 | A | 0.1072 | 0.164 | 0.0107 | 0.0340 |
| 116.8 | A | 0.1315 | 0.157 | -0.0032 | 0.0515 |
| 118.1 | A | 0.1204 | 0.155 | 0.0120 | 0.0405 |
| 118.6 | A | 0.2332 | 0.261 | 0.2156 | 0.2156 |
| 120.1 | A | 0.1701 | 0.053 | 0.0202 | 0.0203 |
| 121.3 | A | 0.3400 | 0.181 | -0.0051 | 0.1034 |
| 122.1 | A | 0.1789 | 0.315 | -0.0532 | 0.1001 |
| 123.1 | A | 0.3045 | 0.402 | 0.3364 | 0.3364 |
| 124.0 | A | 0.2622 | 0.114 | 0.0037 | 0.0988 |
| 126.1 | A | 0.2532 | 0.241 | -0.0698 | 0.1830 |
| 127.3 | A | 0.1612 | 0.212 | -0.0123 | 0.0566 |
| 129.2 | A | 0.2170 | 0.185 | 0.0057 | 0.0758 |
| 129.7 | A | 0.0877 | 0.307 | -0.0212 | 0.0574 |
| 130.7 | A | 0.1048 | 0.167 | -0.0368 | 0.0368 |
| 132.2 | A | 0.0842 | 0.227 | 0.0436 | 0.0436 |
| 133.0 | A | 0.1098 | 0.065 | 0.0004 | 0.0130 |
| 134.6 | A | 0.3512 | 0.117 | 0.0342 | 0.0673 |
| 135.3 | A | 0.3433 | 0.109 | 0.0170 | 0.0534 |
| 136.1 | A | 0.2784 | 0.156 | -0.0181 | 0.0540 |
| 137.2 | A | 0.3279 | 0.166 | 0.0091 | 0.1303 |
| 138.7 | A | 0.1347 | 0.102 | -0.0063 | 0.0158 |
| 139.5 | A | 0.4385 | 0.128 | 0.0785 | 0.0785 |
| 140.3 | A | 0.2177 | 0.197 | -0.0139 | 0.0592 |
| 143.1 | A | 0.1820 | 0.127 | -0.0098 | 0.0332 |
| 143.9 | A | 0.2301 | 0.426 | 0.0012 | 0.2063 |
| 146.5 | A | 0.3201 | 0.217 | 0.1423 | 0.1423 |
| 146.8 | A | 0.5043 | 0.116 | -0.0538 | 0.0922 |
| 149.3 | A | 0.2198 | 0.282 | 0.1158 | 0.1158 |
| 150.1 | A | 0.2795 | 0.251 | 0.0151 | 0.1429 |
| 150.7 | A | 0.2154 | 0.136 | -0.0074 | 0.0397 |
| 151.5 | A | 0.1179 | 0.248 | -0.0455 | 0.0455 |
| 152.1 | A | 0.2700 | 0.292 | 0.1171 | 0.1171 |
| 153.1 | A | 0.3474 | 0.273 | 0.1863 | 0.1863 |
| 154.5 | A | 0.1508 | 0.175 | -0.0034 | 0.0419 |
| 156.3 | A | 0.1405 | 0.208 | -0.0248 | 0.0342 |
| 158.7 | A | 0.1822 | 0.124 | 0.0024 | 0.0319 |
| 159.1 | A | 0.2103 | 0.088 | 0.0085 | 0.0190 |
| 160.7 | A | 0.2193 | 0.141 | 0.0010 | 0.0440 |
| 162.3 | A | 0.2780 | 0.320 | 0.1363 | 0.1363 |
| 162.8 | A | 0.1624 | 0.249 | 0.0558 | 0.0558 |
| 164.2 | A | 0.4875 | 0.166 | 0.0388 | 0.0984 |
| 166.9 | A | 0.1770 | 0.192 | 0.0253 | 0.0276 |
| 168.5 | A | 0.2747 | 0.240 | -0.0131 | 0.0481 |
| 170.6 | A | 0.2666 | 0.182 | -0.0122 | 0.0453 |
| 171.1 | A | 0.3193 | 0.389 | 0.0517 | 0.1599 |
| 174.3 | A | 0.5658 | 0.192 | -0.0503 | 0.0648 |
| 175.7 | A | 0.0876 | 0.269 | 0.0094 | 0.0345 |
| 176.0 | A | 0.3635 | 0.176 | 0.0551 | 0.0780 |
| 178.4 | A | 0.1646 | 0.111 | -0.0027 | 0.0207 |
| 180.9 | A | 0.4194 | 0.162 | -0.0037 | 0.0525 |
| 182.0 | A | 0.1989 | 0.174 | 0.0055 | 0.0407 |
| 182.7 | A | 0.2673 | 0.175 | 0.0179 | 0.0494 |
| 183.9 | A | 0.2239 | 0.251 | 0.0126 | 0.0811 |
| 185.9 | A | 0.2339 | 0.119 | -0.0074 | 0.0227 |
| 187.7 | A | 0.1926 | 0.301 | -0.0693 | 0.0693 |
| 189.0 | A | 0.0649 | 0.206 | 0.0106 | 0.0106 |
| 192.4 | A | 0.2670 | 0.244 | 0.0326 | 0.0530 |
| 194.0 | A | 0.1742 | 0.235 | -0.0028 | 0.0618 |
| 195.2 | A | 0.2664 | 0.182 | -0.0153 | 0.0382 |
| 196.5 | A | 0.4181 | 0.088 | -0.0159 | 0.0326 |
| 197.2 | A | 0.3146 | 0.166 | -0.0410 | 0.0410 |
| 197.5 | A | 0.2423 | 0.185 | 0.0006 | 0.0448 |
| 200.7 | A | 0.4019 | 0.170 | -0.0007 | 0.0647 |
| 201.5 | A | 0.0771 | 0.166 | 0.0035 | 0.0087 |
| 205.8 | A | 0.4859 | 0.339 | 0.0278 | 0.0811 |
| 206.4 | A | 0.4801 | 0.277 | 0.0254 | 0.1002 |
| 208.6 | A | 0.3799 | 0.115 | 0.0162 | 0.0229 |
| 210.2 | A | 0.5866 | 0.179 | -0.0826 | 0.0826 |
| 211.6 | A | 0.1493 | 0.161 | -0.0034 | 0.0130 |
| 213.1 | A | 0.3044 | 0.278 | -0.0849 | 0.0849 |
| 215.0 | A | 0.3846 | 0.173 | 0.0148 | 0.0829 |
| 218.7 | A | 0.3624 | 0.520 | -0.1136 | 0.1193 |
| 219.2 | A | 0.1058 | 0.375 | -0.0156 | 0.0242 |
| 220.7 | A | 0.6631 | 0.278 | -0.1472 | 0.1472 |
| 222.4 | A | 0.2833 | 0.226 | -0.0237 | 0.0378 |
| 225.7 | A | 0.2942 | 0.260 | -0.0200 | 0.0373 |
| 227.2 | A | 0.1918 | 0.313 | 0.0200 | 0.0505 |
| 229.6 | A | 0.3334 | 0.142 | 0.0187 | 0.0272 |
| 232.0 | A | 0.3788 | 0.180 | 0.0332 | 0.0368 |
| 235.8 | A | 0.2048 | 0.130 | 0.0007 | 0.0189 |
| 238.0 | A | 0.1773 | 0.204 | 0.0116 | 0.0156 |
| 238.7 | A | 0.3532 | 0.203 | -0.0445 | 0.0445 |
| 244.0 | A | 0.1979 | 0.288 | 0.0374 | 0.0374 |
| 244.4 | A | 0.3903 | 0.076 | 0.0082 | 0.0119 |
| 247.9 | A | 0.2599 | 0.317 | -0.0496 | 0.0496 |
| 251.3 | A | 0.2641 | 0.104 | 0.0002 | 0.0199 |
| 254.4 | A | 0.3357 | 0.260 | -0.0480 | 0.0480 |
| 256.6 | A | 0.3565 | 0.303 | -0.0436 | 0.0436 |
| 260.3 | A | 0.3364 | 0.113 | 0.0034 | 0.0180 |
| 263.2 | A | 0.3049 | 0.159 | 0.0030 | 0.0264 |
| 268.5 | A | 0.1976 | 0.179 | 0.0072 | 0.0145 |
| 270.2 | A | 0.2919 | 0.280 | 0.0182 | 0.0243 |
| 277.1 | A | 0.4906 | 0.314 | 0.0402 | 0.0435 |
| 278.2 | A | 0.4164 | 0.119 | 0.0075 | 0.0170 |
| 281.1 | A | 0.3372 | 0.333 | 0.0076 | 0.0359 |
| 285.7 | A | 0.1544 | 0.242 | -0.0029 | 0.0125 |
| 288.0 | A | 0.3076 | 0.194 | 0.0043 | 0.0166 |
| 290.9 | A | 0.2250 | 0.189 | 0.0018 | 0.0161 |
| 296.1 | A | 0.2103 | 0.276 | 0.0103 | 0.0176 |
| 297.9 | A | 0.1927 | 0.357 | 0.0203 | 0.0203 |
| 303.3 | A | 0.1778 | 0.394 | -0.0037 | 0.0243 |
| 304.9 | A | 0.1670 | 0.290 | -0.0024 | 0.0201 |
| 310.3 | A | 0.1462 | 0.455 | 0.0016 | 0.0304 |
| 313.9 | A | 0.1946 | 0.191 | 0.0038 | 0.0139 |
| 317.7 | A | 0.1179 | 0.285 | 0.0026 | 0.0123 |
| 320.4 | A | 0.2914 | 0.218 | 0.0018 | 0.0223 |
| 324.5 | A | 0.1931 | 0.637 | 0.0104 | 0.0611 |
| 327.8 | A | 0.1990 | 0.265 | 0.0201 | 0.0201 |
| 329.7 | A | 0.3757 | 0.375 | 0.0006 | 0.0438 |
| 333.2 | A | 0.2260 | 0.473 | 0.0423 | 0.0423 |
| 336.5 | A | 0.2329 | 0.322 | 0.0011 | 0.0276 |
| 339.2 | A | 0.2181 | 0.613 | -0.0175 | 0.0391 |
| 345.9 | A | 0.3069 | 0.447 | -0.0016 | 0.0557 |
| 351.3 | A | 0.4818 | 0.586 | -0.0104 | 0.0838 |
| 353.3 | A | 0.2898 | 0.440 | -0.0001 | 0.0382 |
| 356.8 | A | 0.3393 | 0.260 | 0.0016 | 0.0153 |
| 357.2 | A | 0.3102 | 0.263 | 0.0031 | 0.0257 |
| 363.6 | A | 0.3019 | 0.864 | 0.0034 | 0.0538 |
| 366.7 | A | 0.2039 | 0.451 | 0.0048 | 0.0209 |
| 369.2 | A | 0.4180 | 0.371 | -0.0009 | 0.0301 |
| 371.7 | A | 0.4837 | 0.412 | 0.0322 | 0.0489 |
| 378.7 | A | 0.5210 | 0.407 | -0.0024 | 0.0446 |
| 387.4 | A | 0.5194 | 0.284 | -0.0177 | 0.0432 |
| 388.2 | A | 0.3383 | 1.291 | 0.0773 | 0.0911 |
| 394.3 | A | 0.7664 | 0.395 | -0.0119 | 0.0643 |
| 396.9 | A | 0.5778 | 0.420 | 0.0058 | 0.0499 |
| 403.3 | A | 0.5619 | 0.382 | -0.0111 | 0.0446 |
| 405.3 | A | 0.3999 | 0.286 | -0.0016 | 0.0277 |
| 416.1 | A | 0.5902 | 0.394 | -0.0004 | 0.0419 |
| 421.9 | A | 0.3966 | 0.177 | -0.0050 | 0.0121 |
| 430.7 | A | 0.5913 | 0.253 | 0.0111 | 0.0237 |
| 432.7 | A | 0.3414 | 0.257 | 0.0163 | 0.0163 |
| 439.7 | A | 0.2674 | 0.437 | -0.0116 | 0.0136 |
| 450.8 | A | 0.5441 | 0.385 | 0.0090 | 0.0375 |
| 457.6 | A | 0.1758 | 0.235 | -0.0003 | 0.0059 |
| 463.8 | A | 0.7395 | 0.476 | -0.0024 | 0.0700 |
| 470.3 | A | 0.1398 | 0.378 | -0.0031 | 0.0076 |
| 473.0 | A | 0.3139 | 0.349 | -0.0010 | 0.0142 |
| 485.0 | A | 0.2302 | 0.547 | -0.0146 | 0.0146 |
| 488.0 | A | 0.1964 | 0.246 | 0.0034 | 0.0073 |
| 491.9 | A | 0.0995 | 0.373 | -0.0012 | 0.0035 |
| 509.8 | A | 0.1376 | 0.122 | -0.0008 | 0.0017 |
| 511.9 | A | 0.6256 | 0.275 | 0.0002 | 0.0189 |
| 557.1 | A | 0.0975 | 0.481 | -0.0013 | 0.0067 |
| 585.7 | A | 0.6169 | 0.217 | -0.0093 | 0.0117 |

Together with the electrons' part, the tensor at zero strain is:

```
-0.312   0.305   0.116
-0.502   0.330   0.055
 0.321   0.284   1.248
-0.226   0.520   0.580
 0.235  -0.364  -0.674
 0.376  -0.675  -0.369
```

So r₃₃ is -0.050 from the electrons plus 1.298 from the ions, or 1.248 pm/V. The bound on d gives an error of 0.013, an error of 0.609 Å² in each atom's Raman slopes 0.695, the tests of the frequencies 0.004 and the error of ε∞ 0.007, which is 0.695 in quadrature. A slow field also strains the crystal, which adds a part that isn't included. The light's frequency is taken as zero.

The error bars are numerical, and rounded up. They leave out the functional's own error, which is usually the larger, and all effects of temperature.
